# Thermodynamic integration for S52: Sn5PbCO4

Its self-consistent runs, the preliminary ones and those for corrections included. Energies and band edges depend on the cutoff and k-points, and different programs and functionals share no zero
| Program | Functional | Cutoff (eV) | Cell | Å³/atom | k-points | Energy (eV) | Pressure (GPa) | Largest force (eV/Å) |
| --- | --- | --- | --- | --- | --- | --- | --- | --- |
| VASP | r2scan+rvv10 | 600 | Pb4Sn20C4O16 | 21.189 | 31 | −875.81574 | −0.082 | 0.1301 |
| VASP | r2scan+rvv10 | 600 | Pb8Sn40C8O32 | 22.477 | 7 | −1723.89280 | −0.156 | 6.0933 |
| VASP | r2scan+rvv10 | 600 | Pb8Sn40C8O32 | 23.294 | 7 | −1727.68038 | 0.108 | 7.9227 |
| VASP | r2scan+rvv10 | 600 | Pb8Sn40C8O32 | 27.861 | 7 | −1705.10345 | −0.981 | 9.8770 |
| VASP | r2scan+rvv10 | 600 | Pb8Sn40C8O32 | 21.954 | 7 | −1747.56587 | −0.005 | 3.8730 |
| VASP | r2scan+rvv10 | 600 | Pb8Sn40C8O32 | 28.864 | 7 | −1704.79811 | 0.555 | 15.3813 |
| VASP | r2scan+rvv10 | 600 | Pb8Sn40C8O32 | 27.067 | 7 | −1709.09709 | −1.497 | 8.1397 |
| VASP | r2scan+rvv10 | 600 | Pb8Sn40C8O32 | 23.823 | 7 | −1728.12061 | −1.279 | 8.2916 |
| VASP | r2scan+rvv10 | 600 | Pb8Sn40C8O32 | 22.978 | 7 | −1735.41021 | 0.623 | 7.1878 |
| VASP | r2scan+rvv10 | 600 | Pb8Sn40C8O32 | 27.812 | 7 | −1706.88478 | −2.073 | 13.8243 |
| VASP | r2scan+rvv10 | 600 | Pb8Sn40C8O32 | 23.757 | 7 | −1741.01963 | −1.513 | 5.1637 |
| VASP | r2scan+rvv10 | 600 | Pb8Sn40C8O32 | 21.784 | 7 | −1746.26108 | −0.289 | 4.5775 |
| VASP | r2scan+rvv10 | 600 | Pb8Sn40C8O32 | 21.969 | 7 | −1743.95057 | −0.101 | 4.8561 |
| VASP | r2scan+rvv10 | 600 | Pb8Sn40C8O32 | 28.572 | 7 | −1700.13085 | −0.967 | 16.6974 |
